# A pull to the peak of the stress for S17: In2Ni3Si3

Its self-consistent runs, the preliminary ones and those for corrections included. Energies and band edges depend on the program, functional, cutoff and k-points. This build of our DFT code has its own zero of energy, so its totals and levels can't be compared with an earlier build's, and its gaps can differ too
| Program | Functional | Cutoff (eV) | Cell | Å³/atom | k-points | Energy (eV) | Pressure (GPa) | Largest force (eV/Å) |
| --- | --- | --- | --- | --- | --- | --- | --- | --- |
| Our DFT code | r2scan+rvv10 | 500 | Ni6In4Si6 | 15.629 | 50 | −83.76585 | −0.014 | 0.0067 |
| Our DFT code | r2scan+rvv10 | 500 | Ni6In4Si6 | 15.629 | 112 | −83.74737 | −0.008 | 0.0421 |
| Our DFT code | r2scan+rvv10 | 500 | Ni6In4Si6 | 15.697 | 77 | −83.73989 | −0.011 | 0.0018 |
| Our DFT code | r2scan+rvv10 | 500 | Ni6In4Si6 | 15.910 | 77 | −83.72609 | −1.522 | 0.0009 |
| Our DFT code | r2scan+rvv10 | 500 | Ni6In4Si6 | 15.762 | 77 | −83.73122 | −0.362 | 0.0009 |
| Our DFT code | r2scan+rvv10 | 500 | Ni6In4Si6 | 15.696 | 77 | −83.74076 | −0.095 | 0.0014 |
| Our DFT code | r2scan+rvv10 | 500 | Ni6In4Si6 | 15.736 | 77 | −83.74169 | −0.332 | 0.0022 |
| Our DFT code | r2scan+rvv10 | 500 | Ni6In4Si6 | 15.735 | 77 | −83.74170 | −0.324 | 0.0012 |
| Our DFT code | r2scan+rvv10 | 500 | Ni6In4Si6 | 15.734 | 77 | −83.74170 | −0.320 | 0.0014 |
| Our DFT code | r2scan+rvv10 | 500 | Ni6In4Si6 | 15.735 | 77 | −83.74170 | −0.324 | 0.0011 |
| Our DFT code | r2scan+rvv10 | 500 | Ni6In4Si6 | 16.044 | 77 | −83.63490 | −1.090 | 0.0017 |
| Our DFT code | r2scan+rvv10 | 500 | Ni6In4Si6 | 16.025 | 77 | −83.63945 | −0.879 | 0.0012 |
| Our DFT code | r2scan+rvv10 | 500 | Ni6In4Si6 | 16.045 | 77 | −83.64306 | −0.887 | 0.0014 |
| Our DFT code | r2scan+rvv10 | 500 | Ni6In4Si6 | 16.066 | 77 | −83.64380 | −0.967 | 0.0011 |
| Our DFT code | r2scan+rvv10 | 500 | Ni6In4Si6 | 16.073 | 77 | −83.64385 | −1.010 | 0.0016 |
| Our DFT code | r2scan+rvv10 | 500 | Ni6In4Si6 | 16.513 | 77 | −83.41155 | −1.314 | 0.0066 |
| Our DFT code | r2scan+rvv10 | 500 | Ni6In4Si6 | 16.547 | 77 | −83.41260 | −1.433 | 0.0054 |
| Our DFT code | r2scan+rvv10 | 500 | Ni6In4Si6 | 16.551 | 77 | −83.41263 | −1.468 | 0.0100 |
| Our DFT code | r2scan+rvv10 | 500 | Ni6In4Si6 | 16.551 | 77 | −83.41264 | −1.464 | 0.0063 |
| Our DFT code | r2scan+rvv10 | 500 | Ni6In4Si6 | 17.019 | 77 | −83.12804 | −1.523 | 0.0039 |
| Our DFT code | r2scan+rvv10 | 500 | Ni6In4Si6 | 17.019 | 77 | −83.12856 | −1.565 | 0.0042 |
| Our DFT code | r2scan+rvv10 | 500 | Ni6In4Si6 | 17.477 | 77 | −82.85888 | −1.025 | 0.0055 |
| Our DFT code | r2scan+rvv10 | 500 | Ni6In4Si6 | 17.539 | 77 | −82.86036 | −1.299 | 0.0071 |
| Our DFT code | r2scan+rvv10 | 500 | Ni6In4Si6 | 17.544 | 77 | −82.86036 | −1.335 | 0.0086 |
| Our DFT code | r2scan+rvv10 | 500 | Ni6In4Si6 | 16.786 | 77 | −83.27335 | −1.563 | 0.0043 |
| Our DFT code | r2scan+rvv10 | 500 | Ni6In4Si6 | 16.787 | 77 | −83.27339 | −1.568 | 0.0066 |
| Our DFT code | r2scan+rvv10 | 500 | Ni6In4Si6 | 17.282 | 77 | −82.98802 | −1.599 | 0.0036 |
| Our DFT code | r2scan+rvv10 | 500 | Ni6In4Si6 | 17.263 | 77 | −82.98825 | −1.462 | 0.0066 |
| Our DFT code | r2scan+rvv10 | 500 | Ni6In4Si6 | 17.141 | 77 | −83.05742 | −1.570 | 0.0031 |
